# A search for the first reaction for S1: Lu2Cr3I12F3

Its self-consistent runs, the preliminary ones and those for corrections included. Energies and band edges depend on the cutoff and k-points, and different programs and functionals share no zero
| Program | Functional | Cutoff (eV) | Cell | Å³/atom | k-points | Energy (eV) | Pressure (GPa) | Largest force (eV/Å) |
| --- | --- | --- | --- | --- | --- | --- | --- | --- |
| VASP | r2scan+rvv10 (spin) | 500 | Cr2I6 | 38.017 | 4 | −184.02328 |  | 0.0272 |
| VASP | r2scan+rvv10 (spin) | 600 | Cr2I6 | 34.283 | 4 | −184.17204 | 0.036 | 0.0084 |
| VASP | r2scan+rvv10 (spin) | 600 | Cr2I6 | 34.304 | 4 | −184.17276 | 0.004 | 0.0015 |
| VASP | r2scan+rvv10 (spin) | 500 | Cr2I6 | 34.304 | 4 | −184.08485 |  | 0.0154 |
| VASP | r2scan+rvv10 (spin) | 500 | Cr2I6 | 34.304 | 4 | −184.13280 |  | 0.0036 |
| VASP | r2scan+rvv10 (spin) | 500 | Cr4I12 | 34.304 | 4 | −368.24765 |  | 0.0143 |
| VASP | r2scan+rvv10 (spin) | 500 | Cr2I6 | 34.304 | 8 | −184.13036 |  | 0.0064 |
| VASP | r2scan+rvv10 (spin) | 500 | Cr4I12 | 34.304 | 4 | −368.16455 |  | 0.0209 |
| VASP | r2scan+rvv10 (spin) | 600 | Cr2I6 | 34.304 | 18 | −184.16896 | 0.007 | 0.0025 |
| VASP | r2scan+rvv10 (spin) | 500 | Cr2I6 | 38.017 | 14 | −184.02242 |  | 0.0258 |
| VASP | r2scan+rvv10 (spin) | 500 | Cr2I6 | 38.017 | 14 | −183.98280 |  | 0.0087 |
| VASP | r2scan+rvv10 (spin) | 500 | Cr4I12 | 38.017 | 8 | −368.03999 |  | 0.0269 |
| VASP | r2scan+rvv10 (spin) | 500 | Lu4F12 | 11.794 | 10 | −253.84301 |  | 0.1122 |
| VASP | r2scan+rvv10 | 600 | Lu4F12 | 11.367 | 10 | −253.97538 | 0.053 | 0.0109 |
| VASP | r2scan+rvv10 | 600 | Lu4F12 | 11.374 | 10 | −253.97363 | −0.239 | 0.0109 |
| VASP | r2scan+rvv10 | 600 | Lu4F12 | 11.374 | 30 | −253.97391 | −0.344 | 0.0108 |
| VASP | r2scan+rvv10 (spin) | 500 | Lu2I6 | 43.839 | 4 | −232.92899 |  | 0.0352 |
| VASP | r2scan+rvv10 | 600 | Lu2I6 | 40.850 | 4 | −232.99823 | −0.004 | 0.0019 |
| VASP | r2scan+rvv10 | 600 | Lu2I6 | 40.850 | 14 | −232.99900 | −0.018 | 0.0018 |
| VASP | r2scan+rvv10 (spin) | 500 | Cr2I6 | 38.572 | 10 | −183.99673 |  | 0.0226 |
| VASP | r2scan+rvv10 (spin) | 600 | Cr2I6 | 34.518 | 7 | −184.16519 | −0.006 | 0.0035 |
| VASP | r2scan+rvv10 (spin) | 600 | Cr2I6 | 34.513 | 7 | −184.16485 | 0.008 | 0.0008 |
| VASP | r2scan+rvv10 (spin) | 500 | Cr2I6 | 34.513 | 10 | −184.08229 |  | 0.0197 |
| VASP | r2scan+rvv10 (spin) | 500 | Cr2I6 | 34.513 | 10 | −184.12446 |  | 0.0043 |
| VASP | r2scan+rvv10 (spin) | 500 | Cr4I12 | 34.513 | 6 | −368.19960 |  | 0.0233 |
| VASP | r2scan+rvv10 (spin) | 500 | Cr2I6 | 34.513 | 11 | −184.12000 |  | 0.0059 |
| VASP | r2scan+rvv10 (spin) | 500 | Cr4I12 | 34.513 | 7 | −368.17442 |  | 0.0215 |
| VASP | r2scan+rvv10 (spin) | 500 | Cr2I6 | 34.513 | 10 | −184.12384 |  | 0.0040 |
| VASP | r2scan+rvv10 (spin) | 500 | Cr4I12 | 34.513 | 6 | −368.24716 |  | 0.0063 |
| VASP | r2scan+rvv10 (spin) | 500 | Cr2I6 | 34.513 | 11 | −184.12416 |  | 0.0025 |
| VASP | r2scan+rvv10 (spin) | 600 | Cr2I6 | 34.513 | 30 | −184.16492 | 0.005 | 0.0025 |
| VASP | r2scan+rvv10 (spin) | 500 | Cr2I6 | 38.572 | 16 | −183.99683 |  | 0.0221 |
| VASP | r2scan+rvv10 (spin) | 500 | Cr2I6 | 38.572 | 16 | −183.95873 |  | 0.0175 |
| VASP | r2scan+rvv10 (spin) | 500 | Cr4I12 | 38.572 | 12 | −367.99665 |  | 0.0225 |
| VASP | r2scan+rvv10 (spin) | 500 | Cr2I6 | 38.572 | 22 | −183.99695 |  | 0.0221 |
| VASP | r2scan+rvv10 (spin) | 500 | Lu2I2O2 | 23.223 | 9 | −152.43005 |  | 0.3297 |
| VASP | r2scan+rvv10 | 600 | Lu2I2O2 | 22.782 | 9 | −152.45157 | 0.031 | 0.0218 |
| VASP | r2scan+rvv10 | 600 | Lu2I2O2 | 22.782 | 26 | −152.45273 | 0.027 | 0.0218 |
| VASP | r2scan+rvv10 (spin) | 500 | Cr2I2O2 | 20.364 | 15 | −102.25844 |  | 0.1126 |
| VASP | r2scan+rvv10 (spin) | 600 | Cr2I2O2 | 19.900 | 15 | −102.30593 | −0.005 | 0.0089 |
| VASP | r2scan+rvv10 (spin) | 600 | Cr2I2O2 | 19.900 | 52 | −102.30601 | 0.061 | 0.0112 |
| VASP | r2scan+rvv10 | 500 | Cr2I2O2 | 19.900 | 24 | −97.54999 |  | 1.1957 |
| VASP | r2scan+rvv10 (spin) | 500 | Cr2I2O2 | 19.900 | 24 | −102.27437 |  | 0.0214 |
| VASP | r2scan+rvv10 (spin) | 500 | Cr2I2O2 | 19.900 | 24 | −102.28513 |  | 0.2005 |
| VASP | r2scan+rvv10 (spin) | 500 | Cr4I4O4 | 19.900 | 20 | −204.49881 |  | 0.2185 |
| VASP | r2scan+rvv10 (spin) | 500 | Cr2I2O2 | 19.900 | 30 | −102.27445 |  | 0.0211 |
| VASP | r2scan+rvv10 (spin) | 500 | Cr4I4O4 | 19.900 | 15 | −204.55853 |  | 0.0358 |
| VASP | r2scan+rvv10 (spin) | 600 | Cr2I2O2 | 19.836 | 12 | −102.30420 | −0.032 | 0.0154 |
| VASP | r2scan+rvv10 (spin) | 600 | Cr2I2O2 | 19.836 | 42 | −102.32102 | 0.009 | 0.0172 |
